# Self-consistent phonons for S28: Li5H2NO2

Its self-consistent runs, the preliminary ones and those for corrections included. Energies and band edges depend on the cutoff and k-points, and different programs and functionals share no zero. A gap that is reported also takes in k-points off these meshes
| Program | Functional | Cutoff (eV) | Cell | Å³/atom | k-points | Energy (eV) | Band edges on its mesh (eV) | Pressure (GPa) | Largest force (eV/Å) |
| --- | --- | --- | --- | --- | --- | --- | --- | --- | --- |
| Our DFT code | r2scan+rvv10 | 500 | Li10O4N2H4 | 7.677 | 15 | −5173.93831 | 2.8019 7.2100 | −0.505 | 0.0328 |
| Our DFT code | r2scan+rvv10 | 500 | Li10O4N2H4 | 7.655 | 15 | −5173.94150 | 2.8401 7.1843 | 0.002 | 0.0029 |
| Our DFT code | r2scan+rvv10 | 500 | Li10O4N2H4 | 7.655 | 40 | −5173.94151 | 2.8401 7.1844 | 0.003 | 0.0030 |
| Our DFT code | r2scan+rvv10 | 500 | Li10O4N2H4 | 7.655 | 16 | −5173.94153 | 2.7683 7.3727 | 0.002 | 0.0031 |
| Our DFT code | r2scan+rvv10 | 500 | Li80O32N16H32 | 7.954 | 2 | −41378.50371 | 2.5531 6.5434 | −0.411 | 10.5040 |
| Our DFT code | r2scan+rvv10 | 500 | Li80O32N16H32 | 7.954 | 2 | −41378.94443 | 2.4972 6.6653 | 0.388 | 10.5293 |
| Our DFT code | r2scan+rvv10 | 500 | Li80O32N16H32 | 7.954 | 2 | −41381.34146 | 2.6248 6.7460 | −1.278 | 6.0717 |
| Our DFT code | r2scan+rvv10 | 500 | Li80O32N16H32 | 7.954 | 2 | −41378.55202 | 2.7745 6.5817 | −2.040 | 5.0009 |
| Our DFT code | r2scan+rvv10 | 500 | Li80O32N16H32 | 7.954 | 2 | −41378.41967 | 2.7086 6.6311 | −1.657 | 6.1721 |
| Our DFT code | r2scan+rvv10 | 500 | Li80O32N16H32 | 7.954 | 2 | −41378.71405 | 2.5898 6.7237 | 0.217 | 11.9454 |
| Our DFT code | r2scan+rvv10 | 500 | Li80O32N16H32 | 7.954 | 2 | −41377.40024 | 2.6724 6.4798 | −1.375 | 11.8381 |
| Our DFT code | r2scan+rvv10 | 500 | Li80O32N16H32 | 7.954 | 2 | −41379.52060 | 2.5418 6.4221 | −1.545 | 6.3768 |
| Our DFT code | r2scan+rvv10 | 500 | Li80O32N16H32 | 7.954 | 2 | −41379.04142 | 2.6242 6.6132 | −1.202 | 10.6510 |
| Our DFT code | r2scan+rvv10 | 500 | Li80O32N16H32 | 7.954 | 2 | −41379.32206 | 2.5729 6.6645 | −0.185 | 6.8334 |
| Our DFT code | r2scan+rvv10 | 500 | Li80O32N16H32 | 7.954 | 2 | −41379.18338 | 2.5139 6.5874 | −1.877 | 8.1534 |
| Our DFT code | r2scan+rvv10 | 500 | Li80O32N16H32 | 7.954 | 2 | −41381.01108 | 2.8524 6.7718 | −1.580 | 9.4647 |
| Our DFT code | r2scan+rvv10 | 500 | Li80O32N16H32 | 7.954 | 2 | −41377.71520 | 2.6512 6.6165 | −0.833 | 9.2164 |
| Our DFT code | r2scan+rvv10 | 500 | Li80O32N16H32 | 7.954 | 2 | −41378.71522 | 2.5574 6.7185 | 0.286 | 16.3560 |
